# More states and competing phases in DFT: AcV9Sn2

DFT here is VASP in r²SCAN+rVV10.

V, as DFT relaxed it:
Im-3m; a 2.977, b 2.977, c 2.977, α 90.0, β 90.0, γ 90.0
V 2a 0.000 0.000 0.000
V has 14 neighbours at 2.58–2.98 Å.

The relaxation of V on the coarser k-mesh, printed by the script:
step  energy/eV  volume/Å³  force/(eV/Å)  pressure/GPa  cycles
   1  -15.80848     13.264             0        -0.491       7
   2  -15.80846     13.226             0         0.093      12
   3  -15.79955     13.226             0        -0.521       8
   4  -15.79958     13.187             0          0.05      11

VASP's OSZICAR for V, on the final 16×16×16 k-mesh:
       N       E                     dE             d eps       ncg     rms          rms(c)
DAV:   1    -0.158103771766E+02   -0.15810E+02   -0.26192E-01  9208   0.106E+01    0.911E-01
DAV:   2    -0.158039490240E+02    0.64282E-02   -0.88953E-03  8968   0.352E+00    0.271E-01
DAV:   3    -0.158041708302E+02   -0.22181E-03   -0.43850E-04  7868   0.162E-01    0.179E-01
DAV:   4    -0.158043479019E+02   -0.17707E-03   -0.19786E-04  8620   0.105E-01    0.982E-03
DAV:   5    -0.158043514721E+02   -0.35702E-05   -0.42074E-06  8992   0.343E-02    0.634E-03
DAV:   6    -0.158043538448E+02   -0.23727E-05   -0.17534E-06  8548   0.144E-02    0.895E-04
DAV:   7    -0.158043538237E+02    0.21152E-07   -0.12824E-08  4320   0.121E-03
   1 F= -.15804354E+02 E0= -.15799577E+02  d E =-.955349E-02

Ac3Sn4, as DFT relaxed it:
Cmcm; a 4.726, b 12.253, c 16.365, α 90.0, β 90.0, γ 90.0
Ac 8f 0.000 0.325 0.403
Ac 4c 0.000 0.040 0.250
Sn 4a 0.000 0.000 0.500
Sn 8f 0.500 0.113 0.392
Sn 4c 0.500 0.266 0.250
Ac has 15 neighbours at 3.36–4.73 Å; Sn has 7 to 10 neighbours at 2.99–4.12 Å.

The relaxation of Ac3Sn4 on the coarser k-mesh, printed by the script:
step   energy/eV  volume/Å³  force/(eV/Å)  pressure/GPa  cycles
   1  -615.99944    478.735        0.1875        -0.262      11
   2  -616.01307    469.223        0.1693         0.788      11
   3  -616.09139    472.632        0.0335          0.12      14
   4   -616.0954    473.776        0.0168         0.016      12
   5  -616.09704    473.896        0.0038        -0.037      13

VASP's OSZICAR for Ac3Sn4, on the final 8×6×2 k-mesh:
       N       E                     dE             d eps       ncg     rms          rms(c)
DAV:   1    -0.616064806214E+03   -0.61606E+03   -0.62089E+00 17368   0.237E+01    0.219E+00
DAV:   2    -0.616073662369E+03   -0.88562E-02   -0.75672E-01 20440   0.137E+01    0.147E+00
DAV:   3    -0.616075617471E+03   -0.19551E-02   -0.33640E-01 19376   0.542E+00    0.586E-01
DAV:   4    -0.616081967013E+03   -0.63495E-02   -0.47642E-02 20608   0.326E+00    0.393E-01
DAV:   5    -0.616085042487E+03   -0.30755E-02   -0.18911E-02 20520   0.145E+00    0.115E-01
DAV:   6    -0.616085328138E+03   -0.28565E-03   -0.33031E-03 20736   0.501E-01    0.467E-02
DAV:   7    -0.616085369240E+03   -0.41102E-04   -0.78729E-04 20736   0.190E-01    0.395E-02
DAV:   8    -0.616085290365E+03    0.78875E-04   -0.20776E-04 17848   0.181E-01    0.121E-02
DAV:   9    -0.616085296944E+03   -0.65788E-05   -0.60928E-05 13232   0.809E-02    0.698E-03
DAV:  10    -0.616085285738E+03    0.11206E-04   -0.18318E-05 10632   0.467E-02    0.340E-03
DAV:  11    -0.616085282889E+03    0.28490E-05   -0.39944E-06  8168   0.466E-02
   1 F= -.61608528E+03 E0= -.61607304E+03  d E =-.244908E-01

V8Sn, as DFT relaxed it:
I4/mmm; a 9.111, b 9.111, c 3.060, α 90.0, β 90.0, γ 90.0
V 8h 0.821 0.179 0.500
V 8i 0.000 0.340 0.000
Sn 2a 0.000 0.000 0.000
V has 10 or 13 neighbours at 2.39–3.06 Å; Sn has 14 neighbours at 2.77–3.10 Å.

The relaxation of V8Sn on the coarser k-mesh, printed by the script:
step   energy/eV  volume/Å³  force/(eV/Å)  pressure/GPa  cycles
   1  -151.10213    127.211        0.1786        -0.379      30
   2  -151.11157    127.039         0.055         -0.14      14
   3   -151.1125     126.96        0.0229         0.107      13
   4   -151.1127    127.014        0.0042         0.044      14

VASP's OSZICAR for V8Sn, on the final 11×5×5 k-mesh:
       N       E                     dE             d eps       ncg     rms          rms(c)
DAV:   1     0.379322341068E+04    0.37932E+04   -0.49831E+04 37424   0.713E+03
DAV:   2     0.865127509659E+03   -0.29281E+04   -0.28263E+04 42185   0.228E+03
DAV:   3    -0.181491233012E+01   -0.86694E+03   -0.83888E+03 44394   0.136E+03
DAV:   4    -0.171655404128E+03   -0.16984E+03   -0.15868E+03 45662   0.621E+02
DAV:   5    -0.207009107425E+03   -0.35354E+02   -0.32555E+02 46410   0.277E+02
DAV:   6    -0.217193152634E+03   -0.10184E+02   -0.96754E+01 47302   0.131E+02    0.442E+01
DAV:   7    -0.150468637056E+03    0.66725E+02   -0.78924E+01 42462   0.138E+02    0.243E+01
DAV:   8    -0.150155995426E+03    0.31264E+00   -0.36524E+01 46726   0.713E+01    0.141E+01
DAV:   9    -0.150732355752E+03   -0.57636E+00   -0.63237E+00 46324   0.325E+01    0.108E+01
DAV:  10    -0.151105379224E+03   -0.37302E+00   -0.35128E+00 44718   0.259E+01    0.514E+00
DAV:  11    -0.151069654136E+03    0.35725E-01   -0.14910E+00 45104   0.179E+01    0.151E+00
DAV:  12    -0.151110290883E+03   -0.40637E-01   -0.42457E-01 45782   0.737E+00    0.125E+00
DAV:  13    -0.151112325857E+03   -0.20350E-02   -0.21688E-01 46324   0.633E+00    0.681E-01
DAV:  14    -0.151117937650E+03   -0.56118E-02   -0.90040E-02 45482   0.345E+00    0.255E-01
DAV:  15    -0.151121843519E+03   -0.39059E-02   -0.32747E-02 47272   0.151E+00    0.200E-01
DAV:  16    -0.151123217291E+03   -0.13738E-02   -0.13954E-02 46112   0.114E+00    0.115E-01
DAV:  17    -0.151123878720E+03   -0.66143E-03   -0.61937E-03 46992   0.644E-01    0.663E-02
DAV:  18    -0.151124250240E+03   -0.37152E-03   -0.28228E-03 46824   0.382E-01    0.513E-02
DAV:  19    -0.151124423384E+03   -0.17314E-03   -0.13753E-03 44512   0.279E-01    0.288E-02
DAV:  20    -0.151124518601E+03   -0.95218E-04   -0.66842E-04 45128   0.183E-01    0.213E-02
DAV:  21    -0.151124573690E+03   -0.55088E-04   -0.33648E-04 32672   0.140E-01    0.157E-02
DAV:  22    -0.151124599579E+03   -0.25889E-04   -0.21667E-04 42110   0.137E-01    0.899E-03
DAV:  23    -0.151124611158E+03   -0.11579E-04   -0.12035E-04 32736   0.848E-02    0.704E-03
DAV:  24    -0.151124617339E+03   -0.61808E-05   -0.42700E-05 26744   0.771E-02    0.550E-03
DAV:  25    -0.151124619287E+03   -0.19486E-05   -0.17473E-05 22696   0.427E-02
   1 F= -.15112462E+03 E0= -.15110010E+03  d E =-.490439E-01  mag=     0.0151

V5Sn, as DFT relaxed it:
Cmmm; a 4.339, b 12.425, c 3.193, α 90.0, β 90.0, γ 90.0
V 4i 0.000 0.663 0.000
V 2c 0.500 0.000 0.500
V 4j 0.500 0.683 0.500
Sn 2a 0.000 0.000 0.000
V has 8 or 10 neighbours at 2.50–2.78 Å; Sn has 12 neighbours at 2.69–2.97 Å.

The relaxation of V5Sn on the coarser k-mesh, printed by the script:
step   energy/eV  volume/Å³  force/(eV/Å)  pressure/GPa  cycles
   1  -103.72125     87.311        0.1053         -2.37      50
   2  -103.73581     86.129        0.0066        -0.076      38
   3   -103.7358     86.088        0.0027         0.074      24

VASP's OSZICAR for V5Sn, on the final 10×8×6 k-mesh:
       N       E                     dE             d eps       ncg     rms          rms(c)
DAV:   1     0.217986713105E+04    0.21799E+04   -0.34147E+04 47664   0.763E+03
DAV:   2     0.353902781615E+03   -0.18260E+04   -0.17522E+04 57322   0.213E+03
DAV:   3    -0.608643107384E+02   -0.41477E+03   -0.39491E+03 57682   0.982E+02
DAV:   4    -0.132517140192E+03   -0.71653E+02   -0.66183E+02 58746   0.454E+02
DAV:   5    -0.145622183101E+03   -0.13105E+02   -0.12061E+02 60758   0.190E+02
DAV:   6    -0.148270425221E+03   -0.26482E+01   -0.24922E+01 60927   0.806E+01    0.359E+01
DAV:   7    -0.108943927839E+03    0.39326E+02   -0.16190E+01 54680   0.802E+01    0.288E+01
DAV:   8    -0.103782803848E+03    0.51611E+01   -0.20417E+01 54840   0.640E+01    0.172E+01
DAV:   9    -0.103951429183E+03   -0.16863E+00   -0.34864E+00 61024   0.270E+01    0.155E+01
DAV:  10    -0.103877490009E+03    0.73939E-01   -0.54514E-01 59456   0.109E+01    0.142E+01
DAV:  11    -0.103637203066E+03    0.24029E+00   -0.15105E+00 54248   0.176E+01    0.104E+01
DAV:  12    -0.103873981244E+03   -0.23678E+00   -0.27854E+00 58620   0.303E+01    0.485E+00
DAV:  13    -0.103932311074E+03   -0.58330E-01   -0.46051E-01 55790   0.154E+01    0.323E+00
DAV:  14    -0.103885111729E+03    0.47199E-01   -0.16415E-01 56309   0.861E+00    0.337E+00
DAV:  15    -0.103777125549E+03    0.10799E+00   -0.28909E-01 60667   0.111E+01    0.161E+00
DAV:  16    -0.103747878220E+03    0.29247E-01   -0.21333E-01 60801   0.829E+00    0.791E-01
DAV:  17    -0.103747944013E+03   -0.65793E-04   -0.26886E-02 59407   0.322E+00    0.592E-01
DAV:  18    -0.103749571187E+03   -0.16272E-02   -0.13104E-02 57681   0.235E+00    0.330E-01
DAV:  19    -0.103749291055E+03    0.28013E-03   -0.25030E-03 60988   0.869E-01    0.249E-01
DAV:  20    -0.103749317329E+03   -0.26274E-04   -0.25865E-03 60991   0.991E-01    0.162E-01
DAV:  21    -0.103749330096E+03   -0.12768E-04   -0.75304E-04 56242   0.589E-01    0.859E-02
DAV:  22    -0.103749379263E+03   -0.49166E-04   -0.23855E-04 60974   0.181E-01    0.669E-02
DAV:  23    -0.103749323606E+03    0.55657E-04   -0.32023E-04 58513   0.400E-01    0.317E-02
DAV:  24    -0.103749330012E+03   -0.64065E-05   -0.39251E-05 53736   0.105E-01    0.237E-02
DAV:  25    -0.103749331749E+03   -0.17373E-05   -0.13457E-05 40066   0.758E-02
   1 F= -.10374933E+03 E0= -.10373624E+03  d E =-.261842E-01  mag=     0.0320

Ac2Sn3, as DFT relaxed it:
P-1; a 6.757, b 9.028, c 11.636, α 107.7, β 96.7, γ 99.7
Ac 2i 0.322 0.036 0.744
Ac 2i 0.958 0.254 0.052
Ac 2i 0.561 0.427 0.335
Ac 2i 0.135 0.745 0.376
Sn 2i 0.056 0.345 0.380
Sn 2i 0.342 0.167 0.494
Sn 2i 0.435 0.153 0.055
Sn 2i 0.342 0.595 0.129
Sn 2i 0.228 0.408 0.868
Sn 2i 0.186 0.047 0.227
Ac has 15 to 19 neighbours at 3.29–4.94 Å; Sn has 7 to 9 neighbours at 2.91–4.00 Å.

The relaxation of Ac2Sn3 on the coarser k-mesh, printed by the script:
step   energy/eV  volume/Å³  force/(eV/Å)  pressure/GPa  cycles
   1  -854.29475    668.503        0.2449        -0.891      11
   2   -854.3317    655.216        0.2521         0.091      11
   3  -854.37647    655.224        0.1343         0.047      13
   4  -854.35192    654.854        0.2165         0.163      11
   5  -854.39685    656.818        0.0938        -0.055      13
   6  -854.40282    656.249        0.0276        -0.025      13
   7  -854.40464    655.782        0.0102         0.021      12

VASP's OSZICAR for Ac2Sn3, on the final 5×4×3 k-mesh:
       N       E                     dE             d eps       ncg     rms          rms(c)
DAV:   1    -0.854373007308E+03   -0.85437E+03   -0.72236E+00 16784   0.163E+01    0.244E+00
DAV:   2    -0.854380229486E+03   -0.72222E-02   -0.67873E-01 16920   0.181E+01    0.152E+00
DAV:   3    -0.854408349422E+03   -0.28120E-01   -0.35601E-01 18464   0.528E+00    0.612E-01
DAV:   4    -0.854418814088E+03   -0.10465E-01   -0.50704E-02 18200   0.397E+00    0.373E-01
DAV:   5    -0.854424085090E+03   -0.52710E-02   -0.24077E-02 17680   0.162E+00    0.132E-01
DAV:   6    -0.854424573389E+03   -0.48830E-03   -0.61205E-03 18728   0.813E-01    0.695E-02
DAV:   7    -0.854424633936E+03   -0.60547E-04   -0.17690E-03 19096   0.224E-01    0.313E-02
DAV:   8    -0.854424558728E+03    0.75207E-04   -0.40924E-04 18880   0.202E-01    0.165E-02
DAV:   9    -0.854424564781E+03   -0.60529E-05   -0.46588E-05  9568   0.964E-02    0.918E-03
DAV:  10    -0.854424555679E+03    0.91029E-05   -0.42052E-05 10672   0.556E-02    0.378E-03
DAV:  11    -0.854424556731E+03   -0.10524E-05   -0.64960E-06  7216   0.479E-02
   1 F= -.85442456E+03 E0= -.85440352E+03  d E =-.420747E-01
